# Inelastic neutron scattering: ErAs3O9, polymorph S6

The nominal charges in ErAs3O9 are Er +3, As +5 and O -2.

Inelastic neutron scattering of polymorph S6: peaks of a powder's coherent one-phonon spectrum at 20 K, from the learned potential's phonons, averaged over Q from 2 to 10 1/Å
A peak is a bin, 1.29 meV wide, that stands over three combined standard errors above the dip between it and any higher one. The search starts after the first bin that lies wholly above 0.1 THz, and at most the ten highest are listed.
| Energy (meV) | THz | S (fm² per meV and atom) | Standard error of S over ten batches of directions |
| --- | --- | --- | --- |
| 9.7 | 2.34 | 0.0644 | ±0.0031 |
| 13.6 | 3.28 | 0.0651 | ±0.0028 |
| 16.1 | 3.90 | 0.0637 | ±0.0018 |
| 18.7 | 4.53 | 0.0505 | ±0.0024 |
| 35.5 | 8.58 | 0.0567 | ±0.0011 |
| 39.4 | 9.52 | 0.0479 | ±0.0013 |
| 45.8 | 11.08 | 0.0480 | ±0.0009 |
| 57.4 | 13.89 | 0.0380 | ±0.0008 |
| 78.1 | 18.88 | 0.0501 | ±0.0005 |
| 93.6 | 22.63 | 0.0492 | ±0.0009 |

Limits and warnings
The bars cover the sampling alone. Incoherent scattering, absorption, scattering by several phonons and the modes' widths are left out, as is which Q and E an instrument can reach.
No separate long-range electric term is added to the phonons, so the splitting of longitudinal from transverse optical modes is missing at Γ and rough near it.

Wall time and hardware
The phonons, the pair distributions and the neutron spectra together, in the learned potential, for S6 (52 atoms in the cell): 111 s on one H100 and 20 CPU cores, both shared with up to five other calculations.
